# Charges and bonding: Sc5Sb2H21, polymorph S151

Calculated with VASP (r²SCAN+rVV10 and r²SCAN).

The nominal charges in Sc5Sb2H21 are Sc +3, Sb +3 and H -1.

Charges and bonding of Sc5Sb2H21 in polymorph S151
Structure: S151 (P1), 56 atoms
Method: Bader basins of the density in r²SCAN with rVV10, by critic2

Bader charges (e) and basin volumes (Å³), as each element's mean (± is the change with lighter settings, and at least 0.01)
Sc: +1.63 ± 0.01, nominal charge +3, volume 11.1, sites from +1.51 to +1.71
Sb: -1.41 ± 0.01, nominal charge +3, volume 39.1, sites from -1.59 to -1.34
H: -0.25 ± 0.01, nominal charge -1, volume 10.4, sites from -0.70 to +0.03
Nominal charges are assumed with the formula, for every polymorph alike, and need not be this structure's oxidation states

Hirshfeld charges (e), as each element's mean
Sc +0.25, Sb -0.10, H -0.05

Least density on the line between neighbours (e/Å³), as a mean, with their mean distance and the ELF there
H–H: 1.82 at 0.75 Å, ELF 1.00
Sc–H: 0.26 at 2.10 Å, ELF 0.16
Sc–Sb: 0.21 at 2.98 Å, ELF 0.22
Sc–Sc: 0.09 at 3.61 Å, ELF 0.20

Range of the smooth density's electrostatic energy at the nuclei, among each element's sites (eV; not core levels: no exchange, correlation or one-centre terms)
Sc 0.39, Sb 0.66, H 4.02

Wall time and hardware
Rough PBE steps, only to start the orbitals (for the charges), in VASP at 600 eV, 56 atoms of S151 (P1), 40 k-points, 158 bands: 913 s on 16 CPU cores (AMD EPYC)
r²SCAN+rVV10, self-consistent (for the charges), in VASP at 600 eV, 56 atoms of S151 (P1), 40 k-points, 158 bands: 1108 s on 16 CPU cores (AMD EPYC)
r²SCAN+rVV10, ELF of converged orbitals (for the charges), in VASP at 600 eV, 56 atoms of S151 (P1), 40 k-points, 160 bands: 18 s on 16 CPU cores (AMD EPYC)
Rough PBE steps, only to start the orbitals (for the charges' error bars), in VASP at 500 eV, 56 atoms of S151 (P1), 10 k-points, 157 bands: 184 s on 16 CPU cores (AMD EPYC)
r²SCAN, self-consistent (for the charges' error bars), in VASP at 500 eV, 56 atoms of S151 (P1), 10 k-points, 157 bands: 191 s on 16 CPU cores (AMD EPYC)
Bader basins in critic2, 56 atoms of S151 (P1), grid 90×90×320: 6.5 s with 16 CPU threads (AMD EPYC)
Hirshfeld charges in critic2, 56 atoms of S151 (P1), grid 90×90×320: 15.5 s with 16 CPU threads (AMD EPYC)
